# Searches of neighbouring compositions: CsRbAgBrF2

DFT here is VASP in r²SCAN+rVV10. “The potential” is a learned interatomic potential.

CsAgBrF, as DFT relaxed it:
Pbcm; a 7.315, b 7.967, c 7.011, α 90.0, β 90.0, γ 90.0
Cs 4d 0.886 0.050 0.750
Ag 4c 0.583 0.750 0.500
Br 4d 0.385 0.936 0.750
F 4c 0.887 0.750 0.500
Cs has 9 Br/F at 2.89–4.03 Å; Ag has 5 Br/F at 2.23–3.07 Å.

The relaxation of CsAgBrF on the coarser k-mesh, printed by the script:
step   energy/eV  volume/Å³  force/(eV/Å)  pressure/GPa  cycles
   1  -270.46626    413.328        0.1269         0.271      10
   2  -270.47058     405.09        0.1232          0.71      13
   3  -270.50143    406.327        0.0283         0.247      12
   4  -270.50416    408.576        0.0051             0      12

VASP's OSZICAR for CsAgBrF, on the final 3×4×3 k-mesh:
       N       E                     dE             d eps       ncg     rms          rms(c)
DAV:   1    -0.270548807929E+03   -0.27055E+03   -0.40353E+00  3790   0.114E+01    0.301E+00
DAV:   2    -0.270513679605E+03    0.35128E-01   -0.39619E-01  4656   0.681E+00    0.201E+00
DAV:   3    -0.270506088443E+03    0.75912E-02   -0.63079E-02  4710   0.129E+00    0.971E-01
DAV:   4    -0.270505650893E+03    0.43755E-03   -0.12661E-02  4592   0.102E+00    0.568E-01
DAV:   5    -0.270505482033E+03    0.16886E-03   -0.47553E-03  4744   0.510E-01    0.145E-01
DAV:   6    -0.270505441490E+03    0.40543E-04   -0.73752E-04  4336   0.253E-01    0.105E-01
DAV:   7    -0.270505464923E+03   -0.23433E-04   -0.78597E-05  4288   0.415E-02    0.109E-02
DAV:   8    -0.270505455699E+03    0.92246E-05   -0.49468E-06  2312   0.311E-02    0.772E-03
DAV:   9    -0.270505455636E+03    0.62548E-07   -0.45695E-06  2096   0.173E-02
   1 F= -.27050546E+03 E0= -.27050546E+03  d E =-.943318E-30

Cs2AgBrF2, as DFT relaxed it:
Pmmn (origin choice 1); a 4.417, b 6.698, c 10.715, α 90.0, β 90.0, γ 90.0
Cs 2b 0.000 0.500 0.058
Cs 2a 0.500 0.500 0.714
Ag 2a 0.500 0.500 0.317
Br 2b 0.000 0.500 0.446
F 4e 0.000 0.248 0.838
Cs has 7 or 8 Br/F at 2.90–4.15 Å; Ag has 4 Br/F at 2.35–2.60 Å.

The relaxation of Cs2AgBrF2 on the coarser k-mesh, printed by the script:
step   energy/eV  volume/Å³  force/(eV/Å)  pressure/GPa  cycles
   1   -204.8904    316.227        0.0467         0.199      10
   2   -204.8841     322.59        0.0446        -0.276      17
   3  -204.89347    317.025        0.0074         0.027      13

VASP's OSZICAR for Cs2AgBrF2, on the final 5×4×2 k-mesh:
       N       E                     dE             d eps       ncg     rms          rms(c)
DAV:   1    -0.204942805028E+03   -0.20494E+03   -0.29578E+00  3632   0.127E+01    0.276E+00
DAV:   2    -0.204918415863E+03    0.24389E-01   -0.34175E-01  4360   0.603E+00    0.195E+00
DAV:   3    -0.204899858034E+03    0.18558E-01   -0.54518E-02  4464   0.169E+00    0.782E-01
DAV:   4    -0.204898310628E+03    0.15474E-02   -0.15973E-02  4304   0.954E-01    0.631E-01
DAV:   5    -0.204896607121E+03    0.17035E-02   -0.54092E-03  4304   0.549E-01    0.162E-01
DAV:   6    -0.204896482167E+03    0.12495E-03   -0.21178E-03  4424   0.298E-01    0.635E-02
DAV:   7    -0.204896428887E+03    0.53279E-04   -0.20248E-04  4416   0.103E-01    0.451E-02
DAV:   8    -0.204896385689E+03    0.43199E-04   -0.68647E-05  4056   0.646E-02    0.125E-02
DAV:   9    -0.204896376815E+03    0.88733E-05   -0.39203E-05  3800   0.483E-02    0.640E-03
DAV:  10    -0.204896379756E+03   -0.29406E-05   -0.21380E-05  3056   0.248E-02
   1 F= -.20489638E+03 E0= -.20489638E+03  d E =-.922718E-51

Cs3RbAg2Br2F4, as DFT relaxed it:
P-1; a 6.943, b 7.554, c 11.444, α 89.3, β 89.9, γ 90.0
Cs 2i 0.250 0.938 0.589
Cs 2i 0.249 0.448 0.745
Cs 2i 0.749 0.073 0.745
Rb 2i 0.250 0.431 0.411
Ag 2i 0.467 0.249 0.063
Ag 2i 0.967 0.752 0.937
Br 2i 0.250 0.573 0.064
Br 2i 0.749 0.951 0.084
F 2i 0.988 0.751 0.741
F 2i 0.502 0.267 0.579
F 2i 0.998 0.267 0.579
F 2i 0.511 0.750 0.741
Cs has 7 or 8 Br/F at 2.88–4.11 Å; Rb has 6 F at 2.77–2.87 Å; Ag has 5 Br/F at 2.25–2.99 Å.

The relaxation of Cs3RbAg2Br2F4 on the coarser k-mesh, printed by the script:
step   energy/eV  volume/Å³  force/(eV/Å)  pressure/GPa  cycles
   1  -388.78414    600.121        0.1352         0.278      12
   2   -388.7671    612.195        0.1372        -0.208      12
   3  -388.81546    600.166        0.0253         0.026      16

VASP's OSZICAR for Cs3RbAg2Br2F4, on the final 4×3×2 k-mesh:
       N       E                     dE             d eps       ncg     rms          rms(c)
DAV:   1    -0.389395102538E+03   -0.38940E+03   -0.11286E+01  6300   0.360E+01    0.751E+00
DAV:   2    -0.388867439469E+03    0.52766E+00   -0.22769E+00  6010   0.164E+01    0.382E+00
DAV:   3    -0.388857307063E+03    0.10132E-01   -0.84576E-01  7060   0.721E+00    0.219E+00
DAV:   4    -0.388848783055E+03    0.85240E-02   -0.12789E-01  6430   0.384E+00    0.123E+00
DAV:   5    -0.388847488214E+03    0.12948E-02   -0.54969E-02  6810   0.126E+00    0.208E+00
DAV:   6    -0.388844825684E+03    0.26625E-02   -0.11075E-02  7060   0.125E+00    0.121E+00
DAV:   7    -0.388844531557E+03    0.29413E-03   -0.10732E-02  7500   0.101E+00    0.954E-01
DAV:   8    -0.388843862789E+03    0.66877E-03   -0.22244E-03  6640   0.330E-01    0.481E-01
DAV:   9    -0.388843630630E+03    0.23216E-03   -0.95401E-04  6820   0.172E-01    0.120E-01
DAV:  10    -0.388843543921E+03    0.86709E-04   -0.33810E-04  6440   0.155E-01    0.484E-01
DAV:  11    -0.388843474422E+03    0.69499E-04   -0.20440E-04  6140   0.121E-01    0.362E-01
DAV:  12    -0.388843442128E+03    0.32294E-04   -0.15717E-04  5940   0.992E-02    0.189E-01
DAV:  13    -0.388843437961E+03    0.41676E-05   -0.16153E-05  3680   0.230E-02
   1 F= -.38884344E+03 E0= -.38884344E+03  d E =-.141240E-14

CsAgBr2, as DFT relaxed it:
Cmcm; a 4.553, b 19.919, c 5.835, α 90.0, β 90.0, γ 90.0
Cs 4c 0.500 0.584 0.250
Ag 4c 0.000 0.700 0.750
Br 4c 0.500 0.932 0.250
Br 4c 0.500 0.776 0.750
Cs has 8 Br at 3.60–3.78 Å; Ag has 5 Br at 2.64–2.96 Å.

The relaxation of CsAgBr2 on the coarser k-mesh, printed by the script:
step   energy/eV  volume/Å³  force/(eV/Å)  pressure/GPa  cycles
   1  -152.30375    274.503        0.0742        -0.783      11
   2  -152.32141    269.049        0.0752        -0.398      12
   3  -152.33382    264.568         0.008         0.044      13

VASP's OSZICAR for CsAgBr2, on the final 5×4×3 k-mesh:
       N       E                     dE             d eps       ncg     rms          rms(c)
DAV:   1    -0.152385767484E+03   -0.15239E+03   -0.26277E+00  3696   0.130E+01    0.246E+00
DAV:   2    -0.152337821515E+03    0.47946E-01   -0.24394E-01  4400   0.816E+00    0.154E+00
DAV:   3    -0.152336683198E+03    0.11383E-02   -0.90207E-02  4400   0.270E+00    0.615E-01
DAV:   4    -0.152335633782E+03    0.10494E-02   -0.27755E-02  4120   0.276E+00    0.346E-01
DAV:   5    -0.152334998719E+03    0.63506E-03   -0.41724E-03  4168   0.936E-01    0.105E-01
DAV:   6    -0.152334961450E+03    0.37269E-04   -0.10137E-03  4424   0.370E-01    0.714E-02
DAV:   7    -0.152334975226E+03   -0.13776E-04   -0.16599E-04  3880   0.705E-02    0.226E-02
DAV:   8    -0.152334965840E+03    0.93858E-05   -0.14932E-05  3896   0.261E-02    0.181E-02
DAV:   9    -0.152334967146E+03   -0.13060E-05   -0.18741E-05  3224   0.576E-02
   1 F= -.15233497E+03 E0= -.15233497E+03  d E =-.271587E-22

The lowest states of the two searches for Cs2AgBrF2, in the potential:
group  atoms  Å³/atom  meV/atom
Pmmn      12    26.35       0.0
Pnma      24    27.02       8.9
Pnma      24    27.02       8.9
Pmn21     12    27.00      11.6
Pmn21     12    26.83      13.4
Pmc21     24    27.07      13.6
Pmc21     24    27.08      13.6
Cm        12    26.98      13.7
Cm        12    27.00      13.7
P1        48    26.88      14.8
Pnma      24    27.06      16.8
P1        12    26.08      18.8

The lowest of them:
Pmmn (origin choice 1); a 4.397, b 6.720, c 10.703, α 90.0, β 90.0, γ 90.0
Cs 2b 0.000 0.500 0.057
Cs 2a 0.500 0.500 0.713
Ag 2a 0.500 0.500 0.317
Br 2b 0.000 0.500 0.445
F 4e 0.000 0.247 0.838
Cs has 7 or 8 Br/F at 2.90–4.16 Å; Ag has 4 Br/F at 2.35–2.59 Å.

The lowest states of the two searches for Rb2AgBrF2, in the potential:
group  atoms  Å³/atom  meV/atom
P-1       24    23.24       0.0
P-1       24    23.23       0.0
P1        24    23.55       0.2
P1        24    23.53       0.2
P1        48    23.63       0.3
P1        24    23.73       0.3
P1        48    23.73       0.4
P-1       48    23.73       0.4
P1        24    23.63       0.5
P1        24    23.61       0.6
P1        24    23.58       0.6
P1        24    23.43       0.6

The lowest of them:
P-1; a 3.958, b 7.801, c 18.405, α 79.0, β 90.0, γ 90.0
Rb 2i 0.750 0.784 0.233
Rb 2i 0.250 0.586 0.081
Rb 2i 0.750 0.905 0.927
Rb 2i 0.251 0.745 0.762
Ag 2i 0.748 0.227 0.491
Ag 2i 0.251 0.458 0.374
Br 2i 0.753 0.886 0.595
Br 2i 0.749 0.650 0.420
F 2i 0.249 0.517 0.245
F 2i 0.750 0.834 0.081
F 2i 0.250 0.657 0.922
F 2i 0.750 0.973 0.781
Rb has 6 or 7 Br/F at 2.65–3.64 Å; Ag has 4 or 6 Br/F at 2.32–3.31 Å.

The lowest states of the two searches for Cs3RbAg2Br2F4, in the potential:
group  atoms  Å³/atom  meV/atom
P21/m     24    25.00       0.0
Pmc21     24    25.03       0.6
P-1       24    26.16       1.1
Pm        24    25.07       2.1
P1        24    26.21       2.2
P1        48    26.18       2.8
P1        48    25.77       5.8
P1        48    25.77       6.0
P1        24    26.14       6.5
Cm        12    26.38       6.6
P1        24    26.10       7.0
Pm        24    26.36       7.4

The lowest of them:
P-1; a 7.040, b 7.497, c 11.370, α 89.6, β 89.9, γ 90.0
Cs 2i 0.250 0.062 0.409
Cs 2i 0.251 0.554 0.257
Cs 2i 0.751 0.930 0.255
Rb 2i 0.250 0.569 0.591
Ag 2i 0.483 0.751 0.938
Ag 2i 0.983 0.250 0.062
Br 2i 0.251 0.431 0.935
Br 2i 0.750 0.058 0.922
F 2i 0.990 0.250 0.258
F 2i 0.502 0.734 0.421
F 2i 0.998 0.734 0.420
F 2i 0.511 0.249 0.258
Cs has 7 or 8 Br/F at 2.87–4.15 Å; Rb has 7 Br/F at 2.77–4.04 Å; Ag has 5 Br/F at 2.24–2.98 Å.

The lowest states of the two searches for CsAgBrF, in the potential:
group  atoms  Å³/atom  meV/atom
P21/c     16    25.83       0.0
P21/c     16    25.82       0.0
Cmcm       8    26.12       7.2
C2/m       8    26.10       7.2
P21/m     16    27.27      12.1
Cmc21      8    27.44      13.7
Cmc21      8    27.44      13.7
Pnma      16    27.26      13.8
Pnma      16    27.26      13.8
P1        32    26.61      14.1
P1        32    26.59      14.1
Cmc21      8    27.28      14.4

The lowest of them:
Pc; a 7.221, b 7.840, c 7.301, α 90.0, β 90.2, γ 90.0
Cs 2a 0.895 0.298 0.999
Cs 2a 0.105 0.201 0.501
Ag 2a 0.580 0.999 0.751
Ag 2a 0.421 0.499 0.248
Br 2a 0.394 0.181 0.999
Br 2a 0.606 0.681 0.000
F 2a 0.888 0.999 0.750
F 2a 0.112 0.499 0.250
Cs has 7 Br/F at 2.88–3.73 Å; Ag has 5 Br/F at 2.23–3.11 Å.

The lowest states of the two searches for RbAgBrF, in the potential:
group  atoms  Å³/atom  meV/atom
C2/m      48    23.32       0.0
C2/m      48    23.33       0.1
Imma      32    23.19       0.1
Cmm2      48    23.21       0.1
Imma      32    23.19       0.1
P21/c     16    23.78       0.2
P21/c     16    23.78       0.2
P-1       32    23.24       0.5
P1        32    23.25       0.6
P1        48    23.20       0.7
P1        32    23.38       1.1
P1        32    23.38       1.2

The lowest of them:
C2/m; a 16.758, b 5.585, c 24.559, α 90.0, β 103.1, γ 90.0
Rb 4i 0.356 0.000 0.826
Rb 4i 0.063 0.500 0.939
Rb 4i 0.026 0.000 0.825
Rb 4i 0.232 0.000 0.943
Rb 4i 0.603 0.500 0.057
Rb 4i 0.805 0.500 0.177
Ag 4i 0.013 0.500 0.289
Ag 4i 0.727 0.000 0.436
Ag 4i 0.692 0.500 0.322
Ag 4i 0.901 0.500 0.446
Ag 4i 0.938 0.000 0.566
Ag 4i 0.140 0.000 0.675
Br 4i 0.689 0.000 0.314
Br 4i 0.061 0.500 0.434
Br 4i 0.857 0.500 0.318
Br 4i 0.732 0.500 0.441
Br 4i 0.103 0.000 0.557
Br 4i 0.977 0.000 0.686
F 4i 0.020 0.500 0.811
F 4i 0.400 0.000 0.944
F 4i 0.192 0.000 0.829
F 4i 0.063 0.000 0.940
F 4i 0.772 0.500 0.060
F 4i 0.638 0.500 0.170
Rb has 6 Br/F at 2.72–3.37 Å; Ag has 5 or 6 Br/F at 2.38–3.08 Å.

The lowest of them:
C2; a 15.558, b 3.984, c 13.542, α 90.0, β 124.5, γ 90.0
Cs 4c 0.115 0.497 0.693
Rb 4c 0.877 0.496 0.024
Ag 4c 0.832 0.496 0.646
Br 4c 0.123 0.998 0.474
Br 4c 0.610 0.496 0.184
F 4c 0.833 0.997 0.130
Cs has 7 Br/F at 2.85–3.65 Å; Rb has 7 Br/F at 2.70–3.60 Å; Ag has 5 Br at 2.73–2.90 Å.
